# Phonons of F3-1 in DFT: YbVPSe2NO13

Calculated with VASP (r²SCAN+rVV10) and phonopy.

## The displacements

| Run | Atom | Displacement (Å) | Energy above the undisplaced cell (meV) | Restoring force over displacement (eV/Å²) | Electronic steps |
| --- | --- | --- | --- | --- | --- |
| 1 | N 1 | 0.0200 0.0000 −0.0000 | 17.11 | 82.231 | 5 |
| 2 | N 1 | −0.0025 0.0198 0.0000 | 12.94 | 62.458 | 5 |
| 3 | N 1 | −0.0026 −0.0064 0.0188 | 6.21 | 32.015 | 5 |
| 4 | N 3 | 0.0200 0.0000 −0.0000 | 16.34 | 80.437 | 5 |
| 5 | N 3 | −0.0025 0.0198 0.0000 | 11.44 | 56.173 | 5 |
| 6 | N 3 | −0.0026 −0.0064 0.0188 | 5.85 | 29.623 | 5 |
| 7 | O 5 | 0.0200 0.0000 −0.0000 | 3.81 | 19.686 | 5 |
| 8 | O 5 | −0.0025 0.0198 0.0000 | 1.79 | 10.827 | 5 |
| 9 | O 5 | −0.0026 −0.0064 0.0188 | 3.80 | 16.529 | 5 |
| 10 | O 7 | 0.0200 0.0000 −0.0000 | 8.57 | 46.831 | 5 |
| 11 | O 7 | −0.0025 0.0198 0.0000 | 5.89 | 25.023 | 5 |
| 12 | O 7 | −0.0026 −0.0064 0.0188 | 2.65 | 8.123 | 5 |
| 13 | O 9 | 0.0200 0.0000 −0.0000 | 9.27 | 43.332 | 5 |
| 14 | O 9 | −0.0025 0.0198 0.0000 | 1.51 | 8.089 | 5 |
| 15 | O 9 | −0.0026 −0.0064 0.0188 | 3.72 | 20.747 | 5 |
| 16 | O 11 | 0.0200 0.0000 −0.0000 | 2.82 | 13.159 | 5 |
| 17 | O 11 | −0.0025 0.0198 0.0000 | 3.20 | 16.582 | 5 |
| 18 | O 11 | −0.0026 −0.0064 0.0188 | 1.20 | 4.157 | 5 |
| 19 | O 13 | 0.0200 0.0000 −0.0000 | −0.34 | 6.975 | 5 |
| 20 | O 13 | −0.0025 0.0198 0.0000 | 10.17 | 40.515 | 5 |
| 21 | O 13 | −0.0026 −0.0064 0.0188 | 0.73 | 11.459 | 5 |
| 22 | O 15 | 0.0200 0.0000 −0.0000 | 1.51 | 7.798 | 5 |
| 23 | O 15 | −0.0025 0.0198 0.0000 | 9.80 | 49.505 | 5 |
| 24 | O 15 | −0.0026 −0.0064 0.0188 | 2.08 | 11.555 | 5 |
| 25 | O 17 | 0.0200 0.0000 −0.0000 | 4.87 | 26.032 | 5 |
| 26 | O 17 | −0.0025 0.0198 0.0000 | 1.49 | 8.230 | 5 |
| 27 | O 17 | −0.0026 −0.0064 0.0188 | 3.51 | 15.457 | 5 |
| 28 | O 19 | 0.0200 0.0000 −0.0000 | 3.69 | 16.604 | 5 |
| 29 | O 19 | −0.0025 0.0198 0.0000 | 8.40 | 45.247 | 5 |
| 30 | O 19 | −0.0026 −0.0064 0.0188 | 0.85 | 5.793 | 5 |
| 32 | O 21 | −0.0025 0.0198 0.0000 | 1.45 | 5.933 | 5 |
| 33 | O 21 | −0.0026 −0.0064 0.0188 | 11.00 | 51.815 | 5 |
| 34 | O 23 | 0.0200 0.0000 −0.0000 | 5.27 | 27.106 | 5 |
| 35 | O 23 | −0.0025 0.0198 0.0000 | 3.45 | 17.845 | 5 |
| 36 | O 23 | −0.0026 −0.0064 0.0188 | 3.94 | 20.310 | 5 |
| 37 | O 25 | 0.0200 0.0000 −0.0000 | 2.02 | 4.920 | 5 |
| 38 | O 25 | −0.0025 0.0198 0.0000 | 0.24 | 5.343 | 5 |
| 39 | O 25 | −0.0026 −0.0064 0.0188 | 6.57 | 41.330 | 5 |
| 40 | O 27 | 0.0200 0.0000 −0.0000 | 2.04 | 11.314 | 5 |
| 41 | O 27 | −0.0025 0.0198 0.0000 | 3.02 | 18.413 | 5 |
| 42 | O 27 | −0.0026 −0.0064 0.0188 | 6.89 | 30.949 | 5 |
| 43 | O 29 | 0.0200 0.0000 −0.0000 | 8.63 | 41.135 | 5 |
| 44 | O 29 | −0.0025 0.0198 0.0000 | 3.61 | 21.643 | 5 |
| 45 | O 29 | −0.0026 −0.0064 0.0188 | 1.37 | 10.101 | 5 |
| 46 | O 31 | 0.0200 0.0000 −0.0000 | 4.05 | 24.090 | 5 |
| 47 | O 31 | −0.0025 0.0198 0.0000 | 1.69 | 7.984 | 5 |
| 48 | O 31 | −0.0026 −0.0064 0.0188 | 2.71 | 12.109 | 5 |
| 49 | O 33 | 0.0200 0.0000 −0.0000 | 7.89 | 47.182 | 5 |
| 50 | O 33 | −0.0025 0.0198 0.0000 | 5.00 | 26.528 | 5 |
| 51 | O 33 | −0.0026 −0.0064 0.0188 | 2.31 | 7.420 | 5 |
| 52 | O 35 | 0.0200 0.0000 −0.0000 | 8.75 | 40.445 | 5 |
| 53 | O 35 | −0.0025 0.0198 0.0000 | 1.90 | 9.177 | 5 |
| 54 | O 35 | −0.0026 −0.0064 0.0188 | 3.86 | 20.723 | 5 |
| 55 | O 37 | 0.0200 0.0000 −0.0000 | 2.76 | 15.994 | 5 |
| 56 | O 37 | −0.0025 0.0198 0.0000 | 2.29 | 15.749 | 5 |
| 57 | O 37 | −0.0026 −0.0064 0.0188 | 2.96 | 9.724 | 5 |
| 58 | O 39 | 0.0200 0.0000 −0.0000 | 6.30 | 31.309 | 5 |
| 59 | O 39 | −0.0025 0.0198 0.0000 | 2.03 | 8.185 | 5 |
| 60 | O 39 | −0.0026 −0.0064 0.0188 | 2.66 | 13.617 | 5 |
| 61 | O 41 | 0.0200 0.0000 −0.0000 | 1.44 | 7.907 | 5 |
| 62 | O 41 | −0.0025 0.0198 0.0000 | 7.42 | 38.763 | 5 |
| 63 | O 41 | −0.0026 −0.0064 0.0188 | 1.46 | 7.836 | 5 |
| 64 | O 43 | 0.0200 0.0000 −0.0000 | 2.71 | 13.240 | 5 |
| 65 | O 43 | −0.0025 0.0198 0.0000 | 2.43 | 11.004 | 5 |
| 66 | O 43 | −0.0026 −0.0064 0.0188 | 4.15 | 19.426 | 5 |
| 67 | O 45 | 0.0200 0.0000 −0.0000 | 4.02 | 15.913 | 5 |
| 68 | O 45 | −0.0025 0.0198 0.0000 | 6.00 | 34.559 | 5 |
| 69 | O 45 | −0.0026 −0.0064 0.0188 | 1.37 | 9.074 | 5 |
| 70 | O 47 | 0.0200 0.0000 −0.0000 | 1.92 | 9.048 | 5 |
| 71 | O 47 | −0.0025 0.0198 0.0000 | 2.48 | 14.579 | 5 |
| 72 | O 47 | −0.0026 −0.0064 0.0188 | 5.32 | 26.389 | 5 |
| 73 | O 49 | 0.0200 0.0000 −0.0000 | 5.21 | 25.643 | 5 |
| 74 | O 49 | −0.0025 0.0198 0.0000 | 4.93 | 25.075 | 5 |
| 75 | O 49 | −0.0026 −0.0064 0.0188 | 3.42 | 18.079 | 5 |
| 76 | O 51 | 0.0200 0.0000 −0.0000 | 1.55 | 7.496 | 5 |
| 77 | O 51 | −0.0025 0.0198 0.0000 | 1.35 | 8.438 | 5 |
| 78 | O 51 | −0.0026 −0.0064 0.0188 | 4.34 | 21.474 | 5 |
| 79 | O 53 | 0.0200 0.0000 −0.0000 | 1.26 | 5.851 | 5 |
| 80 | O 53 | −0.0025 0.0198 0.0000 | 9.08 | 48.804 | 5 |
| 81 | O 53 | −0.0026 −0.0064 0.0188 | 1.41 | 4.826 | 5 |
| 82 | O 55 | 0.0200 0.0000 −0.0000 | 8.40 | 40.112 | 5 |
| 83 | O 55 | −0.0025 0.0198 0.0000 | 3.03 | 13.469 | 5 |
| 84 | O 55 | −0.0026 −0.0064 0.0188 | 1.02 | 5.681 | 5 |
| 85 | P 57 | 0.0200 0.0000 −0.0000 | 10.95 | 56.189 | 5 |
| 86 | P 57 | −0.0025 0.0198 0.0000 | 14.12 | 73.246 | 5 |
| 87 | P 57 | −0.0026 −0.0064 0.0188 | 11.43 | 53.848 | 5 |
| 88 | P 59 | 0.0200 0.0000 −0.0000 | 9.89 | 50.350 | 5 |
| 89 | P 59 | −0.0025 0.0198 0.0000 | 12.41 | 61.226 | 5 |
| 90 | P 59 | −0.0026 −0.0064 0.0188 | 12.71 | 62.239 | 5 |
| 91 | V 61 | 0.0200 0.0000 −0.0000 | 4.94 | 26.630 | 5 |
| 92 | V 61 | −0.0025 0.0198 0.0000 | 12.16 | 51.276 | 5 |
| 93 | V 61 | −0.0026 −0.0064 0.0188 | 4.82 | 28.053 | 5 |
| 94 | V 63 | 0.0200 0.0000 −0.0000 | 6.10 | 30.119 | 5 |
| 95 | V 63 | −0.0025 0.0198 0.0000 | 11.56 | 54.931 | 5 |
| 96 | V 63 | −0.0026 −0.0064 0.0188 | 4.37 | 23.599 | 5 |
| 97 | Se 65 | 0.0200 0.0000 −0.0000 | 5.71 | 32.213 | 5 |
| 98 | Se 65 | −0.0025 0.0198 0.0000 | 7.12 | 28.188 | 5 |
| 99 | Se 65 | −0.0026 −0.0064 0.0188 | 9.96 | 46.434 | 5 |
| 100 | Se 67 | 0.0200 0.0000 −0.0000 | 3.86 | 20.358 | 5 |
| 101 | Se 67 | −0.0025 0.0198 0.0000 | 7.61 | 33.876 | 5 |
| 102 | Se 67 | −0.0026 −0.0064 0.0188 | 8.14 | 43.182 | 5 |
| 103 | Se 69 | 0.0200 0.0000 −0.0000 | 7.80 | 36.801 | 5 |
| 104 | Se 69 | −0.0025 0.0198 0.0000 | 5.37 | 26.850 | 5 |
| 105 | Se 69 | −0.0026 −0.0064 0.0188 | 6.10 | 33.023 | 5 |
| 106 | Se 71 | 0.0200 0.0000 −0.0000 | 8.56 | 41.959 | 5 |
| 107 | Se 71 | −0.0025 0.0198 0.0000 | 3.10 | 16.380 | 5 |
| 108 | Se 71 | −0.0026 −0.0064 0.0188 | 6.63 | 36.146 | 5 |
| 109 | Yb 73 | 0.0200 0.0000 −0.0000 | 3.48 | 9.485 | 5 |
| 110 | Yb 73 | −0.0025 0.0198 0.0000 | 0.21 | 13.080 | 5 |
| 111 | Yb 73 | −0.0026 −0.0064 0.0188 | 5.32 | 18.632 | 5 |
| 112 | Yb 75 | 0.0200 0.0000 −0.0000 | 2.04 | 11.046 | 5 |
| 113 | Yb 75 | −0.0025 0.0198 0.0000 | 3.06 | 12.262 | 5 |
| 114 | Yb 75 | −0.0026 −0.0064 0.0188 | 2.06 | 13.658 | 5 |
| 115 | N 1 | −0.0200 −0.0000 0.0000 | 15.76 | 82.370 | 5 |
| 116 | N 1 | 0.0025 −0.0198 −0.0000 | 12.87 | 66.691 | 5 |
| 117 | N 1 | 0.0026 0.0064 −0.0188 | 6.60 | 32.043 | 5 |
| 118 | N 3 | −0.0200 −0.0000 0.0000 | 15.82 | 80.604 | 5 |
| 119 | N 3 | 0.0025 −0.0198 −0.0000 | 11.36 | 57.944 | 5 |
| 120 | N 3 | 0.0026 0.0064 −0.0188 | 6.03 | 29.759 | 5 |
| 121 | O 5 | −0.0200 −0.0000 0.0000 | 4.05 | 19.664 | 5 |
| 122 | O 5 | 0.0025 −0.0198 −0.0000 | 2.60 | 11.150 | 5 |
| 123 | O 5 | 0.0026 0.0064 −0.0188 | 2.69 | 15.894 | 5 |
| 124 | O 7 | −0.0200 −0.0000 0.0000 | 9.03 | 41.413 | 5 |
| 125 | O 7 | 0.0025 −0.0198 −0.0000 | 4.33 | 26.041 | 5 |
| 126 | O 7 | 0.0026 0.0064 −0.0188 | 0.51 | 7.796 | 5 |
| 127 | O 9 | −0.0200 −0.0000 0.0000 | 7.29 | 39.534 | 5 |
| 128 | O 9 | 0.0025 −0.0198 −0.0000 | 1.74 | 8.139 | 5 |
| 129 | O 9 | 0.0026 0.0064 −0.0188 | 4.53 | 20.495 | 5 |
| 130 | O 11 | −0.0200 −0.0000 0.0000 | 2.26 | 12.298 | 5 |
| 131 | O 11 | 0.0025 −0.0198 −0.0000 | 3.09 | 15.015 | 5 |
| 132 | O 11 | 0.0026 0.0064 −0.0188 | 0.46 | 4.171 | 5 |
| 133 | O 13 | −0.0200 −0.0000 0.0000 | 3.17 | 7.230 | 5 |
| 134 | O 13 | 0.0025 −0.0198 −0.0000 | 6.82 | 44.478 | 5 |
| 135 | O 13 | 0.0026 0.0064 −0.0188 | 3.86 | 11.556 | 5 |
| 136 | O 15 | −0.0200 −0.0000 0.0000 | 1.58 | 7.651 | 5 |
| 137 | O 15 | 0.0025 −0.0198 −0.0000 | 11.07 | 54.967 | 5 |
| 138 | O 15 | 0.0026 0.0064 −0.0188 | 2.58 | 11.782 | 5 |
| 139 | O 17 | −0.0200 −0.0000 0.0000 | 6.04 | 28.610 | 5 |
| 140 | O 17 | 0.0025 −0.0198 −0.0000 | 1.79 | 8.155 | 5 |
| 141 | O 17 | 0.0026 0.0064 −0.0188 | 2.72 | 15.786 | 5 |
| 142 | O 19 | −0.0200 −0.0000 0.0000 | 2.92 | 16.489 | 5 |
| 143 | O 19 | 0.0025 −0.0198 −0.0000 | 8.54 | 39.635 | 5 |
| 144 | O 19 | 0.0026 0.0064 −0.0188 | 1.45 | 5.770 | 5 |
| 145 | O 21 | −0.0200 −0.0000 0.0000 | 1.44 | 6.918 | 5 |
| 146 | O 21 | 0.0025 −0.0198 −0.0000 | 0.90 | 5.913 | 5 |
| 147 | O 21 | 0.0026 0.0064 −0.0188 | 8.86 | 47.512 | 5 |
| 148 | O 23 | −0.0200 −0.0000 0.0000 | 5.66 | 27.574 | 5 |
| 149 | O 23 | 0.0025 −0.0198 −0.0000 | 3.61 | 17.449 | 5 |
| 151 | O 25 | −0.0200 −0.0000 0.0000 | −0.06 | 4.984 | 5 |
| 152 | O 25 | 0.0025 −0.0198 −0.0000 | 1.93 | 5.464 | 5 |
| 153 | O 25 | 0.0026 0.0064 −0.0188 | 10.69 | 45.074 | 5 |
| 154 | O 27 | −0.0200 −0.0000 0.0000 | 2.46 | 11.279 | 5 |
| 155 | O 27 | 0.0025 −0.0198 −0.0000 | 4.30 | 18.308 | 5 |
| 156 | O 27 | 0.0026 0.0064 −0.0188 | 4.91 | 28.215 | 5 |
| 158 | O 29 | 0.0025 −0.0198 −0.0000 | 5.16 | 22.261 | 5 |
| 159 | O 29 | 0.0026 0.0064 −0.0188 | 2.72 | 10.444 | 5 |
| 160 | O 31 | −0.0200 −0.0000 0.0000 | 5.99 | 26.196 | 5 |
| 161 | O 31 | 0.0025 −0.0198 −0.0000 | 1.48 | 7.897 | 5 |
| 162 | O 31 | 0.0026 0.0064 −0.0188 | 2.23 | 12.583 | 5 |
| 163 | O 33 | −0.0200 −0.0000 0.0000 | 9.86 | 41.598 | 5 |
| 164 | O 33 | 0.0025 −0.0198 −0.0000 | 5.82 | 27.685 | 5 |
| 165 | O 33 | 0.0026 0.0064 −0.0188 | 0.59 | 7.107 | 5 |
| 166 | O 35 | −0.0200 −0.0000 0.0000 | 6.63 | 36.592 | 5 |
| 167 | O 35 | 0.0025 −0.0198 −0.0000 | 1.74 | 9.234 | 5 |
| 168 | O 35 | 0.0026 0.0064 −0.0188 | 4.26 | 19.928 | 5 |
| 169 | O 37 | −0.0200 −0.0000 0.0000 | 3.60 | 15.909 | 5 |
| 170 | O 37 | 0.0025 −0.0198 −0.0000 | 4.24 | 16.909 | 5 |
| 171 | O 37 | 0.0026 0.0064 −0.0188 | 0.95 | 9.864 | 5 |
| 172 | O 39 | −0.0200 −0.0000 0.0000 | 6.78 | 34.172 | 5 |
| 173 | O 39 | 0.0025 −0.0198 −0.0000 | 1.20 | 8.002 | 5 |
| 174 | O 39 | 0.0026 0.0064 −0.0188 | 2.81 | 13.813 | 5 |
| 175 | O 41 | −0.0200 −0.0000 0.0000 | 1.61 | 7.834 | 5 |
| 176 | O 41 | 0.0025 −0.0198 −0.0000 | 8.73 | 42.134 | 5 |
| 177 | O 41 | 0.0026 0.0064 −0.0188 | 1.66 | 7.883 | 5 |
| 178 | O 43 | −0.0200 −0.0000 0.0000 | 2.53 | 13.078 | 5 |
| 179 | O 43 | 0.0025 −0.0198 −0.0000 | 1.91 | 10.777 | 5 |
| 180 | O 43 | 0.0026 0.0064 −0.0188 | 3.38 | 18.370 | 5 |
| 181 | O 45 | −0.0200 −0.0000 0.0000 | 2.34 | 15.992 | 5 |
| 182 | O 45 | 0.0025 −0.0198 −0.0000 | 7.20 | 31.541 | 5 |
| 183 | O 45 | 0.0026 0.0064 −0.0188 | 2.30 | 9.345 | 5 |
| 184 | O 47 | −0.0200 −0.0000 0.0000 | 1.68 | 8.977 | 5 |
| 185 | O 47 | 0.0025 −0.0198 −0.0000 | 3.39 | 14.841 | 5 |
| 186 | O 47 | 0.0026 0.0064 −0.0188 | 4.98 | 25.161 | 5 |
| 187 | O 49 | −0.0200 −0.0000 0.0000 | 5.01 | 25.435 | 5 |
| 188 | O 49 | 0.0025 −0.0198 −0.0000 | 4.76 | 23.368 | 5 |
| 189 | O 49 | 0.0026 0.0064 −0.0188 | 3.90 | 18.515 | 5 |
| 190 | O 51 | −0.0200 −0.0000 0.0000 | 1.42 | 7.434 | 5 |
| 191 | O 51 | 0.0025 −0.0198 −0.0000 | 1.98 | 8.313 | 5 |
| 192 | O 51 | 0.0026 0.0064 −0.0188 | 4.36 | 21.983 | 5 |
| 193 | O 53 | −0.0200 −0.0000 0.0000 | 1.02 | 5.625 | 5 |
| 195 | O 53 | 0.0026 0.0064 −0.0188 | 0.49 | 4.713 | 5 |
| 196 | O 55 | −0.0200 −0.0000 0.0000 | 8.67 | 45.438 | 5 |
| 197 | O 55 | 0.0025 −0.0198 −0.0000 | 2.36 | 13.450 | 5 |
| 198 | O 55 | 0.0026 0.0064 −0.0188 | 1.20 | 5.476 | 5 |
| 199 | P 57 | −0.0200 −0.0000 0.0000 | 12.18 | 59.524 | 5 |
| 200 | P 57 | 0.0025 −0.0198 −0.0000 | 14.01 | 67.504 | 5 |
| 201 | P 57 | 0.0026 0.0064 −0.0188 | 10.18 | 54.210 | 5 |
| 202 | P 59 | −0.0200 −0.0000 0.0000 | 10.97 | 54.075 | 5 |
| 203 | P 59 | 0.0025 −0.0198 −0.0000 | 11.59 | 58.851 | 5 |
| 204 | P 59 | 0.0026 0.0064 −0.0188 | 13.15 | 67.153 | 5 |
| 205 | V 61 | −0.0200 −0.0000 0.0000 | 5.62 | 26.313 | 5 |
| 206 | V 61 | 0.0025 −0.0198 −0.0000 | 7.46 | 47.018 | 5 |
| 207 | V 61 | 0.0026 0.0064 −0.0188 | 6.37 | 27.916 | 5 |
| 208 | V 63 | −0.0200 −0.0000 0.0000 | 6.12 | 31.113 | 5 |
| 209 | V 63 | 0.0025 −0.0198 −0.0000 | 11.42 | 60.180 | 5 |
| 210 | V 63 | 0.0026 0.0064 −0.0188 | 5.19 | 24.293 | 5 |
| 211 | Se 65 | −0.0200 −0.0000 0.0000 | 6.80 | 30.434 | 5 |
| 212 | Se 65 | 0.0025 −0.0198 −0.0000 | 3.83 | 26.613 | 5 |
| 213 | Se 65 | 0.0026 0.0064 −0.0188 | 7.67 | 41.876 | 5 |
| 214 | Se 67 | −0.0200 −0.0000 0.0000 | 4.48 | 21.400 | 5 |
| 215 | Se 67 | 0.0025 −0.0198 −0.0000 | 5.78 | 33.108 | 5 |
| 216 | Se 67 | 0.0026 0.0064 −0.0188 | 9.46 | 44.830 | 5 |
| 218 | Se 69 | 0.0025 −0.0198 −0.0000 | 5.63 | 28.217 | 5 |
| 219 | Se 69 | 0.0026 0.0064 −0.0188 | 7.34 | 34.242 | 5 |
| 220 | Se 71 | −0.0200 −0.0000 0.0000 | 7.65 | 39.208 | 5 |
| 221 | Se 71 | 0.0025 −0.0198 −0.0000 | 3.36 | 15.961 | 5 |
| 222 | Se 71 | 0.0026 0.0064 −0.0188 | 8.12 | 37.623 | 5 |
| 223 | Yb 73 | −0.0200 −0.0000 0.0000 | 0.33 | 9.583 | 5 |
| 224 | Yb 73 | 0.0025 −0.0198 −0.0000 | 5.18 | 13.873 | 5 |
| 225 | Yb 73 | 0.0026 0.0064 −0.0188 | 2.09 | 18.459 | 5 |
| 227 | Yb 75 | 0.0025 −0.0198 −0.0000 | 1.82 | 12.316 | 5 |
| 228 | Yb 75 | 0.0026 0.0064 −0.0188 | 3.51 | 14.432 | 5 |

## The run that the report quotes

```
       N       E                     dE             d eps       ncg     rms          rms(c)
DAV:   1    -0.816042527999E+03   -0.81604E+03   -0.34892E-05 11190   0.372E-02    0.377E-02
DAV:   2    -0.816042528538E+03   -0.53857E-06   -0.64365E-06  9225   0.304E-02    0.318E-02
DAV:   3    -0.816042528836E+03   -0.29859E-06   -0.38258E-06  7200   0.201E-02    0.276E-02
DAV:   4    -0.816042529190E+03   -0.35404E-06   -0.22397E-06  7200   0.526E-02    0.101E-02
DAV:   5    -0.816042529727E+03   -0.53707E-06   -0.48130E-06  7155   0.127E-02
   1 F= -.81604253E+03 E0= -.81604253E+03  d E =-.346764E-68  mag=     4.0000
```

```
  FREE ENERGIE OF THE ION-ELECTRON SYSTEM (eV)
  ---------------------------------------------------
  free  energy   TOTEN  =      -816.04252973 eV

  energy  without entropy=     -816.04252973  energy(sigma->0) =     -816.04252973
 POSITION                                       TOTAL-FORCE (eV/Angst)
 -----------------------------------------------------------------------------------
      0.09086      1.09771      5.35708         1.612953      0.010286     -0.229579
      5.06922      1.09895      5.34632        -0.058695     -0.021491      0.004914
      1.70048      7.56443      0.98614        -0.011642     -0.008402      0.000575
      6.65885      7.56566      0.97542        -0.014712     -0.009743     -0.000887
     -0.66319      6.51246      7.18442         0.001058      0.021001     -0.023301
      4.29517      6.51369      7.17371         0.011624      0.019843     -0.015519
     -0.97086      1.56876      5.73750        -0.662669      0.191423      0.115393
      3.98750      1.56999      5.72678         0.045494     -0.040310     -0.068428
     -1.16296      6.08850      4.63361        -0.040532     -0.001434      0.020303
      3.79540      6.08972      4.62289        -0.031107      0.001869      0.015741
      0.48068      4.03475      7.54190        -0.016657      0.005458     -0.019166
      5.43905      4.03597      7.53119        -0.004947     -0.007742     -0.024323
      2.44764      7.95436      5.94264         0.090542     -0.092227      0.067912
      7.40600      7.95559      5.93192         0.082275     -0.084825      0.066185
      0.43428      8.00236      4.18601        -0.004484      0.011728      0.017538
      5.39264      8.00359      4.17529         0.005745      0.023604      0.021629
      1.78757      6.31968      7.84499         0.019706      0.010921     -0.015393
      6.74594      6.32091      7.83428         0.022005      0.009346     -0.016894
      0.13846     -0.13909      5.02525        -0.279395      0.021376      0.033886
      5.09682     -0.13786      5.01454        -0.010342      0.019687      0.020455
      2.05558     -0.22956      7.24389         0.005351     -0.023710     -0.027331
      7.01395     -0.22833      7.23317         0.016778     -0.006374     -0.062232
      1.25028      5.79587      5.15122         0.006682      0.008020      0.010608
      6.20865      5.79709      5.14051         0.009166      0.006793      0.011506
      2.91862      0.50990      3.25506        -0.041713      0.034295      0.084486
      7.87699      0.51113      3.24434        -0.052161      0.038772      0.129354
      2.91343      4.32859      6.40508         0.013090      0.042275     -0.028773
      7.87180      4.32982      6.39437         0.014559      0.024933     -0.034453
      1.16645      1.73419      5.29040        -0.614323     -0.215585      0.082030
      6.12481      1.73542      5.27968         0.003315      0.039189      0.044613
     -0.25375      1.67083      1.79741         0.033501     -0.003299     -0.008170
      4.70462      1.67206      1.78669         0.048602      0.004031     -0.011648
      0.63975      8.13339      1.25812         0.067418      0.024820     -0.027779
      5.59811      8.13462      1.24740         0.069444      0.025560     -0.026626
      0.36857     -0.63994      9.01633        -0.045579     -0.010037      0.005896
      5.32694     -0.63871      9.00561        -0.032703     -0.005950     -0.000268
      2.18231      2.20865      1.38324         0.015415      0.051423     -0.040485
      7.14068      2.20988      1.37253         0.025844      0.044990     -0.031323
      2.89598      4.92842      2.09912         0.004237     -0.017906     -0.005480
      7.85435      4.92965      2.08840         0.003990     -0.019817     -0.003670
      2.11945      1.14236      9.33252         0.004094      0.021998      0.016572
      7.07781      1.14358      9.32180         0.005217      0.021165      0.006319
      0.57911      4.15702      0.98164        -0.007061     -0.011285     -0.026978
      5.53747      4.15825      0.97093        -0.001272     -0.014200     -0.020594
      1.66836      6.53223      0.23932        -0.043280      0.034306      0.029937
      6.62673      6.53346      0.22861        -0.041128      0.034962      0.030527
      0.47335      5.91759      2.78708        -0.008254      0.023781      0.002401
      5.43171      5.91882      2.77636        -0.004582      0.022330      0.003685
      2.74041     -1.29653      9.40382         0.000195     -0.002389      0.015750
      7.69877     -1.29530      9.39310        -0.010372      0.004307      0.005040
      2.79647      3.81864      8.98354         0.000351      0.022492      0.014384
      7.75484      3.81987      8.97283        -0.003870      0.013905      0.000623
     -0.31200     -3.03418     10.00690        -0.005410      0.025349     -0.016186
      4.64637     -3.03295      9.99618        -0.003601      0.025306     -0.015963
      2.81529      7.92534      1.42647        -0.012706     -0.018628     -0.002656
      7.77365      7.92657      1.41576        -0.010499     -0.017599     -0.002171
      0.24640      6.51736      4.22367         0.025601      0.021566     -0.027205
      5.20477      6.51859      4.21295         0.014343      0.013189     -0.025609
      1.83058     -0.21635      8.73656         0.021505     -0.006816     -0.023971
      6.78894     -0.21512      8.72584         0.007898     -0.018200      0.013755
      2.72983      6.37181      6.14431         0.012396     -0.107149      0.006902
      7.68819      6.37304      6.13359         0.022735     -0.094904      0.007625
      0.76091      1.97580      0.12289         0.008873     -0.019608      0.018074
      5.71928      1.97702      0.11217        -0.015146     -0.023421      0.013139
      3.24344      0.81233      1.66744         0.028111     -0.082051     -0.052259
      8.20181      0.81356      1.65673         0.039929     -0.066818     -0.081617
      2.20922      3.30279      7.49307         0.009413     -0.065398     -0.005620
      7.16759      3.30402      7.48236        -0.004232     -0.027500      0.031333
      0.31536      5.64092      8.27005        -0.021705     -0.004403      0.026939
      5.27373      5.64215      8.25934        -0.031233      0.003404      0.025927
      1.46426      4.20222      2.41926        -0.011328     -0.001597      0.044134
      6.42262      4.20345      2.40854        -0.018084      0.007717      0.033667
      2.59274     -0.42677      5.17536        -0.131531      0.183190     -0.052081
      7.55110     -0.42554      5.16465        -0.138646      0.038107     -0.081287
     -0.75335      6.02404      0.63146         0.011475     -0.028979      0.033533
      4.20502      6.02526      0.62074         0.004674     -0.028920      0.022633
 -----------------------------------------------------------------------------------
    total drift:                               -0.009066      0.003384     -0.007476
```

## Frequencies at the wave vectors that the supercell holds, in THz

(0.500, 0.000, 0.000): 1.32 1.70 1.81 1.85 2.02 2.18 2.42 2.53 2.63 2.74 2.90 3.12 3.27 3.31 3.57 3.68 3.95 4.05 4.08 4.21 4.34 4.43 4.47 4.61 4.78 4.86 5.19 5.26 5.44 5.45 5.57 5.59 5.74 6.01 6.02 6.16 6.21 6.40 6.56 6.77 6.83 6.92 7.11 7.26 7.46 7.56 7.72 7.88 7.97 8.12 8.55 8.68 8.89 9.00 9.30 9.47 9.53 10.07 10.20 10.38 10.75 10.79 11.40 11.55 11.84 12.04 12.54 12.82 13.04 13.10 13.64 14.39 14.52 15.04 15.31 16.18 16.25 16.53 17.33 17.93 18.10 19.03 19.17 19.58 21.57 21.67 22.69 22.81 23.15 23.19 23.44 23.70 24.23 24.24 25.83 26.24 26.48 27.74 28.42 28.54 29.39 29.94 30.36 31.95 32.00 32.19 32.52 32.69 33.96 34.74 40.54 40.63 44.74 45.30

Further known sources of error: the phonons' missing dipole–dipole term.
